# Charges and bonding: RbCu2BO3, polymorph S6

Calculated with VASP (r²SCAN+rVV10, r²SCAN and HSE06).

The nominal charges in RbCu2BO3 are Rb +1, Cu +1, B +3 and O -2.

Charges and bonding of RbCu2BO3 in polymorph S6
Structure: S6 (P-62m), 21 atoms
Method: Bader basins of the density in r²SCAN with rVV10, by critic2

Bader charges (e) and basin volumes (Å³), as each element's mean (± is the change with lighter settings and to HSE06, and at least 0.01)
Rb: +0.82 ± 0.01, nominal charge +1, volume 25.0
Cu: +0.56 ± 0.01, nominal charge +1, volume 19.8
B: +2.38 ± 0.02, nominal charge +3, volume 1.9, sites from +2.38 to +2.39
O: -1.44 ± 0.01, nominal charge -2, volume 16.1, sites from -1.46 to -1.41
Nominal charges are assumed with the formula, for every polymorph alike, and need not be this structure's oxidation states

Hirshfeld charges (e), as each element's mean
Rb +0.26, Cu +0.24, B +0.19, O -0.31

Least density on the line between neighbours (e/Å³), as a mean, with their mean distance and the ELF there
B–O: 1.40 at 1.37 Å, ELF 0.73
Cu–O: 0.86 at 1.81 Å, ELF 0.25
Cu–Cu: 0.16 at 2.78 Å, ELF 0.15
Rb–O: 0.13 at 2.79 Å, ELF 0.05
Rb–Cu: 0.06 at 3.40 Å, ELF 0.04
Only the outer shell of B counts in this ELF, which raises it beside that element even where a bond is ionic. A high value there doesn't show covalent bonding.

Range of the smooth density's electrostatic energy at the nuclei, among each element's sites (eV; not core levels: no exchange, correlation or one-centre terms)
Rb 0.00, Cu 0.00, B 1.08, O 1.43

Wall time and hardware
Rough PBE steps, only to start the orbitals (for the charges; the 2 starts that it took to settle the electrons), in VASP at 600 eV, 21 atoms of S6 (P-62m), 20 k-points, 97 bands: 129 s on 16 CPU cores (AMD EPYC)
r²SCAN+rVV10, self-consistent (for the charges; the 2 passes that it took to settle the electrons), in VASP at 600 eV, 21 atoms of S6 (P-62m), 20 k-points, 97 bands: 547 s on 16 CPU cores (AMD EPYC)
r²SCAN+rVV10, ELF of converged orbitals (for the charges), in VASP at 600 eV, 21 atoms of S6 (P-62m), 20 k-points, 100 bands: 6 s on 16 CPU cores (AMD EPYC)
Rough PBE steps, only to start the orbitals (for the charges' error bars), in VASP at 500 eV, 21 atoms of S6 (P-62m), 6 k-points, 100 bands: 51 s on 60 CPU cores (AMD EPYC)
r²SCAN, self-consistent (for the charges' error bars), in VASP at 500 eV, 21 atoms of S6 (P-62m), 6 k-points, 100 bands: 57 s on 60 CPU cores (AMD EPYC)
HSE06, self-consistent from converged r²SCAN orbitals (for the charges' error bars), in VASP at 500 eV, 21 atoms of S6 (P-62m), 6 k-points, 90 bands: 386 s on 60 CPU cores (AMD EPYC)
Bader basins in critic2, 21 atoms of S6 (P-62m), grid 60×144×144: 3.6 s with 16 CPU threads (AMD EPYC)
Hirshfeld charges in critic2, 21 atoms of S6 (P-62m), grid 60×144×144: 12.4 s with 16 CPU threads (AMD EPYC)
